# Phonons of F2 in DFT: Hg3Bi5Cl28

Calculated with VASP (r²SCAN+rVV10) and phonopy.

## The displacements

| Run | Atom | Displacement (Å) | Energy above the undisplaced cell (meV) | Restoring force over displacement (eV/Å²) | Electronic steps |
| --- | --- | --- | --- | --- | --- |
| 1 | Cl 1 | 0.0200 −0.0001 −0.0000 | 2.64 | 13.779 | 25 |
| 2 | Cl 1 | −0.0076 0.0185 0.0001 | 1.05 | 3.472 | 24 |
| 3 | Cl 1 | −0.0027 −0.0054 0.0191 | 0.20 | 2.190 | 24 |
| 4 | Cl 2 | 0.0200 −0.0001 −0.0000 | 0.74 | 2.991 | 24 |
| 5 | Cl 2 | −0.0076 0.0185 0.0001 | 0.86 | 4.507 | 24 |
| 6 | Cl 2 | −0.0027 −0.0054 0.0191 | 0.83 | 3.381 | 24 |
| 7 | Cl 3 | 0.0200 −0.0001 −0.0000 | 0.92 | 5.234 | 24 |
| 8 | Cl 3 | −0.0076 0.0185 0.0001 | 1.67 | 7.240 | 24 |
| 9 | Cl 3 | −0.0027 −0.0054 0.0191 | 0.36 | 1.342 | 24 |
| 10 | Cl 4 | 0.0200 −0.0001 −0.0000 | 0.15 | 0.754 | 24 |
| 11 | Cl 4 | −0.0076 0.0185 0.0001 | 1.96 | 11.085 | 24 |
| 12 | Cl 4 | −0.0027 −0.0054 0.0191 | 1.91 | 8.334 | 24 |
| 13 | Cl 5 | 0.0200 −0.0001 −0.0000 | 1.00 | 3.277 | 24 |
| 14 | Cl 5 | −0.0076 0.0185 0.0001 | 0.93 | 3.722 | 24 |
| 15 | Cl 5 | −0.0027 −0.0054 0.0191 | 0.81 | 4.569 | 24 |
| 16 | Cl 6 | 0.0200 −0.0001 −0.0000 | 2.39 | 12.648 | 24 |
| 17 | Cl 6 | −0.0076 0.0185 0.0001 | 0.39 | 1.825 | 24 |
| 18 | Cl 6 | −0.0027 −0.0054 0.0191 | 0.27 | 1.597 | 24 |
| 19 | Cl 7 | 0.0200 −0.0001 −0.0000 | 0.20 | 0.936 | 24 |
| 20 | Cl 7 | −0.0076 0.0185 0.0001 | 2.17 | 9.786 | 24 |
| 21 | Cl 7 | −0.0027 −0.0054 0.0191 | 1.24 | 7.954 | 24 |
| 22 | Cl 8 | 0.0200 −0.0001 −0.0000 | 0.75 | 3.643 | 24 |
| 23 | Cl 8 | −0.0076 0.0185 0.0001 | 0.77 | 3.637 | 24 |
| 24 | Cl 8 | −0.0027 −0.0054 0.0191 | 0.98 | 5.258 | 24 |
| 25 | Cl 9 | 0.0200 −0.0001 −0.0000 | 0.74 | 3.405 | 24 |
| 26 | Cl 9 | −0.0076 0.0185 0.0001 | 0.44 | 2.409 | 24 |
| 27 | Cl 9 | −0.0027 −0.0054 0.0191 | 1.05 | 5.007 | 24 |
| 28 | Cl 10 | 0.0200 −0.0001 −0.0000 | 1.06 | 4.570 | 24 |
| 29 | Cl 10 | −0.0076 0.0185 0.0001 | 1.16 | 6.842 | 24 |
| 30 | Cl 10 | −0.0027 −0.0054 0.0191 | 0.14 | 2.459 | 24 |
| 31 | Cl 11 | 0.0200 −0.0001 −0.0000 | 0.05 | 1.075 | 24 |
| 32 | Cl 11 | −0.0076 0.0185 0.0001 | 0.50 | 2.644 | 24 |
| 33 | Cl 11 | −0.0027 −0.0054 0.0191 | 1.56 | 6.487 | 24 |
| 34 | Cl 12 | 0.0200 −0.0001 −0.0000 | 0.80 | 3.607 | 24 |
| 35 | Cl 12 | −0.0076 0.0185 0.0001 | 0.55 | 2.540 | 24 |
| 36 | Cl 12 | −0.0027 −0.0054 0.0191 | 1.44 | 6.794 | 24 |
| 37 | Cl 13 | 0.0200 −0.0001 −0.0000 | 0.22 | 1.174 | 24 |
| 38 | Cl 13 | −0.0076 0.0185 0.0001 | 0.40 | 3.305 | 24 |
| 39 | Cl 13 | −0.0027 −0.0054 0.0191 | 0.52 | 1.393 | 24 |
| 40 | Cl 14 | 0.0200 −0.0001 −0.0000 | 0.20 | 0.879 | 24 |
| 41 | Cl 14 | −0.0076 0.0185 0.0001 | 2.76 | 12.260 | 24 |
| 42 | Cl 14 | −0.0027 −0.0054 0.0191 | 1.05 | 6.464 | 24 |
| 43 | Cl 15 | 0.0200 −0.0001 −0.0000 | 2.44 | 12.704 | 24 |
| 44 | Cl 15 | −0.0076 0.0185 0.0001 | 0.63 | 3.832 | 24 |
| 45 | Cl 15 | −0.0027 −0.0054 0.0191 | 0.35 | 1.017 | 24 |
| 46 | Cl 16 | 0.0200 −0.0001 −0.0000 | 0.65 | 3.519 | 24 |
| 47 | Cl 16 | −0.0076 0.0185 0.0001 | 1.19 | 5.695 | 24 |
| 48 | Cl 16 | −0.0027 −0.0054 0.0191 | 0.75 | 3.087 | 24 |
| 49 | Cl 17 | 0.0200 −0.0001 −0.0000 | 1.25 | 6.212 | 24 |
| 50 | Cl 17 | −0.0076 0.0185 0.0001 | 1.91 | 8.710 | 24 |
| 51 | Cl 17 | −0.0027 −0.0054 0.0191 | 0.15 | 0.984 | 24 |
| 52 | Cl 18 | 0.0200 −0.0001 −0.0000 | 0.58 | 3.052 | 24 |
| 53 | Cl 18 | −0.0076 0.0185 0.0001 | 1.27 | 5.695 | 24 |
| 54 | Cl 18 | −0.0027 −0.0054 0.0191 | 0.64 | 2.883 | 24 |
| 55 | Cl 19 | 0.0200 −0.0001 −0.0000 | 0.95 | 4.075 | 24 |
| 56 | Cl 19 | −0.0076 0.0185 0.0001 | 0.53 | 3.373 | 24 |
| 57 | Cl 19 | −0.0027 −0.0054 0.0191 | 1.12 | 5.516 | 24 |
| 58 | Cl 20 | 0.0200 −0.0001 −0.0000 | 0.71 | 4.369 | 24 |
| 59 | Cl 20 | −0.0076 0.0185 0.0001 | 1.49 | 6.286 | 24 |
| 60 | Cl 20 | −0.0027 −0.0054 0.0191 | 0.75 | 3.264 | 24 |
| 61 | Cl 21 | 0.0200 −0.0001 −0.0000 | 1.19 | 4.937 | 24 |
| 62 | Cl 21 | −0.0076 0.0185 0.0001 | 0.36 | 1.464 | 24 |
| 63 | Cl 21 | −0.0027 −0.0054 0.0191 | 0.53 | 2.813 | 24 |
| 64 | Cl 22 | 0.0200 −0.0001 −0.0000 | 0.76 | 3.756 | 24 |
| 65 | Cl 22 | −0.0076 0.0185 0.0001 | 0.78 | 3.374 | 24 |
| 66 | Cl 22 | −0.0027 −0.0054 0.0191 | 0.93 | 5.164 | 24 |
| 67 | Cl 23 | 0.0200 −0.0001 −0.0000 | 0.91 | 3.793 | 24 |
| 68 | Cl 23 | −0.0076 0.0185 0.0001 | 0.54 | 2.570 | 24 |
| 69 | Cl 23 | −0.0027 −0.0054 0.0191 | 1.26 | 5.841 | 25 |
| 70 | Cl 24 | 0.0200 −0.0001 −0.0000 | 1.23 | 4.941 | 24 |
| 71 | Cl 24 | −0.0076 0.0185 0.0001 | 1.32 | 8.206 | 24 |
| 72 | Cl 24 | −0.0027 −0.0054 0.0191 | 0.68 | 2.563 | 24 |
| 73 | Cl 25 | 0.0200 −0.0001 −0.0000 | 2.36 | 11.838 | 24 |
| 74 | Cl 25 | −0.0076 0.0185 0.0001 | 0.36 | 1.196 | 24 |
| 75 | Cl 25 | −0.0027 −0.0054 0.0191 | 0.33 | 1.680 | 24 |
| 76 | Cl 26 | 0.0200 −0.0001 −0.0000 | 0.53 | 4.364 | 24 |
| 77 | Cl 26 | −0.0076 0.0185 0.0001 | 0.58 | 2.472 | 24 |
| 78 | Cl 26 | −0.0027 −0.0054 0.0191 | 1.22 | 5.478 | 24 |
| 79 | Cl 27 | 0.0200 −0.0001 −0.0000 | 0.57 | 3.440 | 24 |
| 80 | Cl 27 | −0.0076 0.0185 0.0001 | 1.14 | 5.632 | 24 |
| 81 | Cl 27 | −0.0027 −0.0054 0.0191 | 0.82 | 3.401 | 24 |
| 82 | Cl 28 | 0.0200 −0.0001 −0.0000 | 0.21 | 0.676 | 24 |
| 83 | Cl 28 | −0.0076 0.0185 0.0001 | 2.56 | 14.300 | 24 |
| 84 | Cl 28 | −0.0027 −0.0054 0.0191 | 1.62 | 7.043 | 24 |
| 85 | Hg 29 | 0.0200 −0.0001 −0.0000 | 2.10 | 10.709 | 24 |
| 86 | Hg 29 | −0.0076 0.0185 0.0001 | 3.04 | 15.158 | 24 |
| 87 | Hg 29 | −0.0027 −0.0054 0.0191 | 0.58 | 2.451 | 24 |
| 88 | Hg 30 | 0.0200 −0.0001 −0.0000 | 5.03 | 25.313 | 24 |
| 89 | Hg 30 | −0.0076 0.0185 0.0001 | 1.23 | 5.838 | 24 |
| 90 | Hg 30 | −0.0027 −0.0054 0.0191 | 0.26 | 1.441 | 24 |
| 91 | Hg 31 | 0.0200 −0.0001 −0.0000 | 1.87 | 9.321 | 24 |
| 92 | Hg 31 | −0.0076 0.0185 0.0001 | 2.35 | 12.099 | 24 |
| 93 | Hg 31 | −0.0027 −0.0054 0.0191 | 0.66 | 3.012 | 24 |
| 94 | Bi 32 | 0.0200 −0.0001 −0.0000 | 1.65 | 8.314 | 24 |
| 95 | Bi 32 | −0.0076 0.0185 0.0001 | 0.66 | 5.031 | 24 |
| 96 | Bi 32 | −0.0027 −0.0054 0.0191 | 1.26 | 6.392 | 24 |
| 97 | Bi 33 | 0.0200 −0.0001 −0.0000 | 1.75 | 9.171 | 24 |
| 98 | Bi 33 | −0.0076 0.0185 0.0001 | 1.66 | 8.634 | 24 |
| 99 | Bi 33 | −0.0027 −0.0054 0.0191 | 1.25 | 7.390 | 24 |
| 100 | Bi 34 | 0.0200 −0.0001 −0.0000 | 1.78 | 8.469 | 24 |
| 101 | Bi 34 | −0.0076 0.0185 0.0001 | 1.10 | 5.463 | 24 |
| 102 | Bi 34 | −0.0027 −0.0054 0.0191 | 0.92 | 6.101 | 24 |
| 103 | Bi 35 | 0.0200 −0.0001 −0.0000 | 1.46 | 8.688 | 25 |
| 104 | Bi 35 | −0.0076 0.0185 0.0001 | 1.23 | 5.663 | 24 |
| 105 | Bi 35 | −0.0027 −0.0054 0.0191 | 1.05 | 6.270 | 24 |
| 106 | Bi 36 | 0.0200 −0.0001 −0.0000 | 1.94 | 9.172 | 24 |
| 107 | Bi 36 | −0.0076 0.0185 0.0001 | 0.68 | 5.864 | 24 |
| 108 | Bi 36 | −0.0027 −0.0054 0.0191 | 1.39 | 6.781 | 24 |
| 109 | Cl 1 | −0.0200 0.0001 0.0000 | 2.65 | 12.664 | 24 |
| 110 | Cl 1 | 0.0076 −0.0185 −0.0001 | 0.32 | 3.417 | 24 |
| 111 | Cl 1 | 0.0027 0.0054 −0.0191 | 0.68 | 2.223 | 24 |
| 112 | Cl 2 | −0.0200 0.0001 0.0000 | 0.46 | 2.989 | 24 |
| 113 | Cl 2 | 0.0076 −0.0185 −0.0001 | 0.97 | 4.639 | 24 |
| 114 | Cl 2 | 0.0027 0.0054 −0.0191 | 0.55 | 3.498 | 24 |
| 115 | Cl 3 | −0.0200 0.0001 0.0000 | 1.13 | 5.015 | 24 |
| 116 | Cl 3 | 0.0076 −0.0185 −0.0001 | 1.30 | 7.655 | 24 |
| 117 | Cl 3 | 0.0027 0.0054 −0.0191 | 0.15 | 1.192 | 24 |
| 118 | Cl 4 | −0.0200 0.0001 0.0000 | 0.16 | 0.833 | 24 |
| 119 | Cl 4 | 0.0076 −0.0185 −0.0001 | 2.34 | 10.483 | 24 |
| 120 | Cl 4 | 0.0027 0.0054 −0.0191 | 1.48 | 8.608 | 24 |
| 121 | Cl 5 | −0.0200 0.0001 0.0000 | 0.29 | 3.188 | 24 |
| 122 | Cl 5 | 0.0076 −0.0185 −0.0001 | 0.55 | 3.715 | 24 |
| 123 | Cl 5 | 0.0027 0.0054 −0.0191 | 1.05 | 4.760 | 24 |
| 124 | Cl 6 | −0.0200 0.0001 0.0000 | 2.42 | 11.408 | 24 |
| 125 | Cl 6 | 0.0076 −0.0185 −0.0001 | 0.33 | 1.795 | 24 |
| 126 | Cl 6 | 0.0027 0.0054 −0.0191 | 0.35 | 1.547 | 24 |
| 127 | Cl 7 | −0.0200 0.0001 0.0000 | 0.15 | 0.810 | 24 |
| 128 | Cl 7 | 0.0076 −0.0185 −0.0001 | 1.88 | 10.451 | 24 |
| 129 | Cl 7 | 0.0027 0.0054 −0.0191 | 1.89 | 7.644 | 24 |
| 130 | Cl 8 | −0.0200 0.0001 0.0000 | 0.72 | 3.711 | 24 |
| 131 | Cl 8 | 0.0076 −0.0185 −0.0001 | 0.67 | 3.586 | 24 |
| 132 | Cl 8 | 0.0027 0.0054 −0.0191 | 1.11 | 5.188 | 24 |
| 133 | Cl 9 | −0.0200 0.0001 0.0000 | 0.63 | 3.449 | 24 |
| 134 | Cl 9 | 0.0076 −0.0185 −0.0001 | 0.53 | 2.428 | 24 |
| 135 | Cl 9 | 0.0027 0.0054 −0.0191 | 0.96 | 5.076 | 24 |
| 136 | Cl 10 | −0.0200 0.0001 0.0000 | 0.80 | 4.710 | 24 |
| 137 | Cl 10 | 0.0076 −0.0185 −0.0001 | 1.50 | 6.461 | 24 |
| 138 | Cl 10 | 0.0027 0.0054 −0.0191 | 0.82 | 2.400 | 24 |
| 139 | Cl 11 | −0.0200 0.0001 0.0000 | 0.40 | 1.215 | 24 |
| 140 | Cl 11 | 0.0076 −0.0185 −0.0001 | 0.57 | 2.678 | 24 |
| 141 | Cl 11 | 0.0027 0.0054 −0.0191 | 1.11 | 6.905 | 24 |
| 142 | Cl 12 | −0.0200 0.0001 0.0000 | 0.64 | 3.616 | 24 |
| 143 | Cl 12 | 0.0076 −0.0185 −0.0001 | 0.47 | 2.553 | 24 |
| 144 | Cl 12 | 0.0027 0.0054 −0.0191 | 1.26 | 6.692 | 24 |
| 145 | Cl 13 | −0.0200 0.0001 0.0000 | 0.27 | 1.231 | 25 |
| 146 | Cl 13 | 0.0076 −0.0185 −0.0001 | 0.86 | 2.940 | 24 |
| 147 | Cl 13 | 0.0027 0.0054 −0.0191 | 0.12 | 1.684 | 24 |
| 148 | Cl 14 | −0.0200 0.0001 0.0000 | 0.15 | 0.900 | 24 |
| 149 | Cl 14 | 0.0076 −0.0185 −0.0001 | 2.36 | 13.352 | 24 |
| 150 | Cl 14 | 0.0027 0.0054 −0.0191 | 1.52 | 6.372 | 24 |
| 151 | Cl 15 | −0.0200 0.0001 0.0000 | 2.86 | 13.803 | 24 |
| 152 | Cl 15 | 0.0076 −0.0185 −0.0001 | 0.92 | 3.886 | 24 |
| 153 | Cl 15 | 0.0027 0.0054 −0.0191 | 0.09 | 1.154 | 24 |
| 154 | Cl 16 | −0.0200 0.0001 0.0000 | 0.74 | 3.433 | 24 |
| 155 | Cl 16 | 0.0076 −0.0185 −0.0001 | 1.14 | 5.916 | 24 |
| 156 | Cl 16 | 0.0027 0.0054 −0.0191 | 0.48 | 3.069 | 24 |
| 157 | Cl 17 | −0.0200 0.0001 0.0000 | 1.19 | 5.993 | 24 |
| 158 | Cl 17 | 0.0076 −0.0185 −0.0001 | 1.69 | 9.315 | 24 |
| 159 | Cl 17 | 0.0027 0.0054 −0.0191 | 0.25 | 1.024 | 24 |
| 160 | Cl 18 | −0.0200 0.0001 0.0000 | 0.64 | 3.081 | 24 |
| 161 | Cl 18 | 0.0076 −0.0185 −0.0001 | 0.96 | 5.477 | 24 |
| 162 | Cl 18 | 0.0027 0.0054 −0.0191 | 0.52 | 2.939 | 24 |
| 163 | Cl 19 | −0.0200 0.0001 0.0000 | 0.66 | 3.981 | 24 |
| 164 | Cl 19 | 0.0076 −0.0185 −0.0001 | 0.81 | 3.311 | 24 |
| 165 | Cl 19 | 0.0027 0.0054 −0.0191 | 1.09 | 5.585 | 24 |
| 166 | Cl 20 | −0.0200 0.0001 0.0000 | 1.00 | 4.216 | 24 |
| 167 | Cl 20 | 0.0076 −0.0185 −0.0001 | 1.10 | 6.702 | 24 |
| 168 | Cl 20 | 0.0027 0.0054 −0.0191 | 0.58 | 3.419 | 24 |
| 169 | Cl 21 | −0.0200 0.0001 0.0000 | 0.83 | 5.205 | 24 |
| 170 | Cl 21 | 0.0076 −0.0185 −0.0001 | 0.22 | 1.411 | 24 |
| 171 | Cl 21 | 0.0027 0.0054 −0.0191 | 0.64 | 2.992 | 24 |
| 172 | Cl 22 | −0.0200 0.0001 0.0000 | 0.76 | 3.844 | 24 |
| 173 | Cl 22 | 0.0076 −0.0185 −0.0001 | 0.56 | 3.328 | 24 |
| 174 | Cl 22 | 0.0027 0.0054 −0.0191 | 1.11 | 5.124 | 24 |
| 175 | Cl 23 | −0.0200 0.0001 0.0000 | 0.62 | 3.897 | 24 |
| 176 | Cl 23 | 0.0076 −0.0185 −0.0001 | 0.49 | 2.581 | 24 |
| 177 | Cl 23 | 0.0027 0.0054 −0.0191 | 1.10 | 5.986 | 24 |
| 178 | Cl 24 | −0.0200 0.0001 0.0000 | 0.77 | 5.068 | 24 |
| 179 | Cl 24 | 0.0076 −0.0185 −0.0001 | 1.86 | 7.689 | 24 |
| 180 | Cl 24 | 0.0027 0.0054 −0.0191 | 0.33 | 2.546 | 24 |
| 181 | Cl 25 | −0.0200 0.0001 0.0000 | 2.62 | 13.092 | 24 |
| 182 | Cl 25 | 0.0076 −0.0185 −0.0001 | 0.12 | 1.204 | 24 |
| 183 | Cl 25 | 0.0027 0.0054 −0.0191 | 0.35 | 1.747 | 24 |
| 184 | Cl 26 | −0.0200 0.0001 0.0000 | 1.18 | 4.183 | 24 |
| 185 | Cl 26 | 0.0076 −0.0185 −0.0001 | 0.40 | 2.399 | 24 |
| 186 | Cl 26 | 0.0027 0.0054 −0.0191 | 0.96 | 5.416 | 24 |
| 187 | Cl 27 | −0.0200 0.0001 0.0000 | 0.82 | 3.462 | 24 |
| 188 | Cl 27 | 0.0076 −0.0185 −0.0001 | 1.06 | 5.338 | 24 |
| 189 | Cl 27 | 0.0027 0.0054 −0.0191 | 0.51 | 3.303 | 24 |
| 190 | Cl 28 | −0.0200 0.0001 0.0000 | 0.06 | 0.668 | 24 |
| 191 | Cl 28 | 0.0076 −0.0185 −0.0001 | 2.90 | 13.041 | 24 |
| 192 | Cl 28 | 0.0027 0.0054 −0.0191 | 1.24 | 7.260 | 24 |
| 193 | Hg 29 | −0.0200 0.0001 0.0000 | 2.19 | 10.741 | 24 |
| 194 | Hg 29 | 0.0076 −0.0185 −0.0001 | 3.01 | 15.070 | 24 |
| 195 | Hg 29 | 0.0027 0.0054 −0.0191 | 0.39 | 2.429 | 24 |
| 196 | Hg 30 | −0.0200 0.0001 0.0000 | 5.10 | 25.307 | 24 |
| 197 | Hg 30 | 0.0076 −0.0185 −0.0001 | 1.13 | 5.946 | 24 |
| 198 | Hg 30 | 0.0027 0.0054 −0.0191 | 0.31 | 1.384 | 24 |
| 199 | Hg 31 | −0.0200 0.0001 0.0000 | 1.88 | 9.471 | 24 |
| 200 | Hg 31 | 0.0076 −0.0185 −0.0001 | 2.48 | 12.052 | 24 |
| 201 | Hg 31 | 0.0027 0.0054 −0.0191 | 0.52 | 2.929 | 24 |
| 202 | Bi 32 | −0.0200 0.0001 0.0000 | 1.74 | 8.657 | 24 |
| 203 | Bi 32 | 0.0076 −0.0185 −0.0001 | 1.31 | 4.830 | 24 |
| 204 | Bi 32 | 0.0027 0.0054 −0.0191 | 1.32 | 6.467 | 24 |
| 205 | Bi 33 | −0.0200 0.0001 0.0000 | 1.91 | 9.135 | 24 |
| 206 | Bi 33 | 0.0076 −0.0185 −0.0001 | 1.71 | 8.192 | 24 |
| 207 | Bi 33 | 0.0027 0.0054 −0.0191 | 1.65 | 7.134 | 24 |
| 208 | Bi 34 | −0.0200 0.0001 0.0000 | 1.55 | 8.190 | 24 |
| 209 | Bi 34 | 0.0076 −0.0185 −0.0001 | 1.13 | 5.653 | 24 |
| 210 | Bi 34 | 0.0027 0.0054 −0.0191 | 1.50 | 5.999 | 24 |
| 211 | Bi 35 | −0.0200 0.0001 0.0000 | 2.07 | 8.947 | 24 |
| 212 | Bi 35 | 0.0076 −0.0185 −0.0001 | 1.00 | 5.441 | 24 |
| 213 | Bi 35 | 0.0027 0.0054 −0.0191 | 1.44 | 6.226 | 24 |
| 214 | Bi 36 | −0.0200 0.0001 0.0000 | 1.68 | 8.900 | 24 |
| 215 | Bi 36 | 0.0076 −0.0185 −0.0001 | 1.71 | 6.099 | 24 |
| 216 | Bi 36 | 0.0027 0.0054 −0.0191 | 1.33 | 6.824 | 24 |

## The run that the report quotes

```
DAV:  18    -0.627332361085E+03    0.28730E-03   -0.54458E-04  9056   0.106E-01    0.545E-02
DAV:  19    -0.627332347950E+03    0.13135E-04   -0.46673E-04  9392   0.578E-02    0.442E-02
DAV:  20    -0.627332331968E+03    0.15982E-04   -0.13864E-04  8936   0.298E-02    0.386E-02
DAV:  21    -0.627332331192E+03    0.77600E-06   -0.15840E-05  7992   0.169E-02    0.310E-02
DAV:  22    -0.627332316271E+03    0.14922E-04   -0.24951E-05  8672   0.272E-02    0.153E-02
DAV:  23    -0.627332313656E+03    0.26145E-05   -0.33464E-05  8072   0.149E-02    0.831E-03
DAV:  24    -0.627332314607E+03   -0.95049E-06   -0.29109E-06  4792   0.716E-03
   1 F= -.62733231E+03 E0= -.62733231E+03  d E =-.458467-101  mag=     1.0000
```

```
  FREE ENERGIE OF THE ION-ELECTRON SYSTEM (eV)
  ---------------------------------------------------
  free  energy   TOTEN  =      -627.33231461 eV

  energy  without entropy=     -627.33231461  energy(sigma->0) =     -627.33231461
 POSITION                                       TOTAL-FORCE (eV/Angst)
 -----------------------------------------------------------------------------------
      0.46747      1.02635      8.18502         0.239514     -0.013473      0.043938
     -3.29646      5.79212      5.04248        -0.007205     -0.000629     -0.008098
      3.12543     -2.06203      8.88896         0.006045     -0.010218     -0.005654
     -3.37585      8.40990      0.12005        -0.000139      0.011540     -0.009203
      4.59846      2.31739      4.97066        -0.018431     -0.018262      0.000305
      2.38797      0.49765     11.79355         0.003617      0.000521      0.000970
     -1.29861     -2.70785     12.81710        -0.000556     -0.010411      0.014172
      2.47485      1.22466      2.42521        -0.000756     -0.003085      0.002236
      2.52886     -0.47015      5.54970        -0.001962      0.001688     -0.000219
      2.61821      3.89294      7.19668        -0.006737      0.006348      0.020929
     -0.93147      1.95969     12.87281         0.008459      0.006079     -0.011663
      0.57918      4.03513      1.94735        -0.004376     -0.003801     -0.007248
     -0.44669     -0.22185     11.40814         0.000173      0.014399     -0.007156
      2.50273     -2.31024     12.87771        -0.000882     -0.015269      0.007477
      5.03093      0.81369      8.54486         0.260963     -0.018402      0.000314
      0.56597      5.75383      5.05638         0.002297     -0.001102     -0.005495
     -0.91300     -2.03360      8.80284        -0.002148     -0.010172      0.000812
      2.64543      6.90129      2.46220         0.001509     -0.007435     -0.005528
      0.47234      2.31797      4.98338        -0.006474      0.005790     -0.000474
     -2.97723      4.18953     10.78231         0.004196     -0.006716     -0.007027
      0.93056      3.94485     10.56607        -0.014467     -0.009120     -0.000823
      6.53379      1.29375      2.37542        -0.000164     -0.005554      0.002799
      6.53116     -0.49486      5.53606        -0.008176     -0.004552     -0.005231
     -1.40040      3.81010      7.56199        -0.013465      0.011549     -0.005486
      4.27808      1.00023     12.33353         0.003802     -0.005627     -0.001762
      4.42054      4.07903      1.87235         0.016717      0.002134     -0.004439
     -1.32046      6.83075      2.41917         0.006487      0.001042     -0.006814
      0.83668      8.74510      0.06217        -0.003595      0.011672     -0.008317
     -2.97420      5.47606      8.24333         0.000881      0.001279     -0.005486
      2.76577      1.02041      8.45897        -0.504331      0.024336     -0.037155
      1.07286      5.47383      8.16529         0.001968      0.000802     -0.001717
     -1.79360      4.05299      3.67243         0.003134      0.018771      0.006218
     -1.14232      2.47676     10.29630         0.031938      0.004822      0.013521
      0.85181     -0.48330      3.57734        -0.004252     -0.001092      0.015011
      2.17758      3.98996      3.95520         0.012749     -0.001300      0.012872
      4.88577     -0.33836      3.60246        -0.006333      0.023446      0.003421
 -----------------------------------------------------------------------------------
    total drift:                               -0.002322      0.005774     -0.004761
```

## Frequencies at the wave vectors that the supercell holds, in THz
